# The defects' optical transitions: Ti2Sn3S7O28, polymorph F1

The nominal charges in Ti2Sn3S7O28 are Ti +4, Sn +2, S +6 and O -2.

Light moves an electron faster than the atoms can follow. So a defect absorbs at its level's distance from a band plus the energy by which its new charge then relaxes, and emits at that distance less the relaxation of its old one. Each of those relaxation energies needs one charge calculated with the atoms where the other charge had left them.

The supercell of 80 atoms, the settings of VASP's r²SCAN+rVV10, the formation energy and the crystal's chemical potentials are those of the native point defects. There the perfect cell's energy was −766.4444 eV, and HSE06's band edges gave E_v = 1.180 eV and a gap of 3.06 eV.

The conduction bottom is a level of single Ti ions, on which electrons trap themselves by 0.22 eV (doubtful, since in this small supercell a narrow band's own orbital looks the same as a bound carrier). So where a host Ti holds a defect's carrier, a transition level no more than 0.1 eV deeper than that is that of the host's own electrons, which the defect hardly binds. Each charge's carriers may have ended on other ions, so such a level that skips a charge is no sign of a negative U.

In such a cell the atoms screen the old charge q′, and only the electrons screen the new one, q. A unit charge's images cost 0.6292 eV with the electronic permittivity (as DFT gave it for the dielectric response, with principal values of 3.07, 3.12 and 3.20) and 0.1953 eV with the static one, so the relaxed atoms hold a charge p = −q′(1 − 0.1953/0.6292). After Gake, Kumagai, Freysoldt and Oba, the correction is then the old charge's own, less 0.6292(q′ + p)², plus 0.6292(q + p)², less (q + p)C + (q − q′)C′. C is the constant by which the sudden change of potential at the far atoms differs from a point charge's, and C′ is the old charge's such constant, from its table. That point charge is put on the atom with the largest share of the orbital, if that is over a quarter, and otherwise on the defect. A transition's error bar has those two constants' scatter and the two states' change with k. Levels in the gap were taken with common defects first. The list needn't be complete, and some of its defects may be rare.

## The Ti-on-Sn antisite (+2/+1)

Among the native defects, the two relaxed states gave these values.

| State | E_defect − E_perfect (eV) | Far atoms' constant (V) | E_corr (eV) | E_f against the pure elements, at E_F = 0 (eV) |
|---|---|---|---|---|
| Ti-on-Sn antisite at +2 | 3.808 | 0.414 | −0.047 | −5.52 |
| Ti-on-Sn antisite at +1 | 5.273 | 0.389 | −0.193 | −5.38 |

At charge +2, with the atoms of charge +1, VASP ended with these iterations and levels, in eV.

```
       N       E                     dE             d eps       ncg     rms          rms(c)
...
DAV:  13    -0.762128821586E+03    0.94812E-03   -0.49468E-03   624   0.167E-01    0.141E-01
DAV:  14    -0.762129694741E+03   -0.87315E-03   -0.38318E-03   424   0.100E-01    0.267E-01
DAV:  15    -0.762128595073E+03    0.10997E-02   -0.30502E-03   456   0.968E-02    0.119E-01
DAV:  16    -0.762129066711E+03   -0.47164E-03   -0.34735E-04   304   0.545E-02    0.145E-01
DAV:  17    -0.762128846124E+03    0.22059E-03   -0.48243E-04   296   0.426E-02    0.830E-02
DAV:  18    -0.762128922149E+03   -0.76025E-04   -0.16516E-04   320   0.375E-02
   1 F= -.76212892E+03 E0= -.76212891E+03  d E =-.214919E-04

  free  energy   TOTEN  =      -762.12892215 eV
  energy  without entropy=     -762.12890066  energy(sigma->0) =     -762.12891140

 k-point     1 :       0.2300    0.3120    0.3330
  band No.  band energies     occupation
    264       0.3844      2.00000
    265       0.4553      2.00000
    266       0.4854      2.00000
    267       0.9030      2.00000
    268       0.9798      2.00000
    269       1.0145      1.99981
    270       1.1200      0.00019
    271       3.5945      0.00000
    272       3.6392      0.00000
    273       3.6785      0.00000
    274       3.8003      0.00000
    275       3.8245      0.00000
```

This single point took 2 min of wall time on 16 CPU cores. Its potentials at the atoms were these, and are compared with those of the old charge's relaxed cell. Its atoms are O 1 to 56, S 57 to 70, Ti 71 to 75 and Sn 76 to 80.

```
       1 -76.7577       2 -77.0793       3 -76.6538       4 -77.5952       5 -76.5373
       6 -77.0430       7 -77.0372       8 -77.1025       9 -77.4248      10 -77.3522
      11 -77.6489      12 -76.3420      13 -77.0432      14 -77.6342      15 -77.0992
      16 -77.0136      17 -77.1860      18 -77.5564      19 -77.3787      20 -78.1459
      21 -77.3588      22 -77.6713      23 -76.7166      24 -77.3621      25 -76.2898
      26 -76.7263      27 -77.2323      28 -77.2331      29 -76.7735      30 -76.9341
      31 -77.0607      32 -77.5095      33 -76.5811      34 -77.1511      35 -77.3293
      36 -77.9884      37 -77.8122      38 -77.2504      39 -77.8763      40 -76.3799
      41 -77.1438      42 -77.7127      43 -77.2643      44 -77.1746      45 -77.3828
      46 -77.5303      47 -77.8327      48 -77.2682      49 -77.1601      50 -77.8041
      51 -76.9696      52 -77.4293      53 -76.8861      54 -76.6446      55 -77.1596
      56 -77.3263      57 -97.0154      58 -96.8252      59 -96.7696      60 -97.2794
      61 -96.5522      62 -97.1703      63 -94.9332      64 -97.1732      65 -96.9418
      66 -96.7183      67 -97.1800      68 -96.7416      69 -97.6257      70 -94.9940
      71 -60.6674      72 -61.2910      73 -61.1815      74 -61.2033      75 -61.0784
      76-109.6903      77-109.6585      78-110.6665      79-111.3497      80-109.7523
```

Here p = −0.690, and C = 0.203 V with a scatter of 0.108 V, so the correction is −0.193 − 0.6292 × (0.310)² + 0.6292 × (1.310)² − (1.310)(0.203) − (+1)(0.389) = +0.171 eV. Charge +2 then relaxes by (−762.1289 + (0.171)) − (−762.6366 + (−0.047)) = 0.73 eV. At these atoms the hole is spread widely enough to count as a band's, so the defect's own relaxation energy may be larger than this.

At charge +1, with the atoms of charge +2, VASP ended with these iterations and levels, in eV.

```
       N       E                     dE             d eps       ncg     rms          rms(c)
...
DAV:  11    -0.759933467818E+03    0.12903E-01   -0.62816E-01  1640   0.258E+00    0.235E+00
DAV:  12    -0.759972284849E+03   -0.38817E-01   -0.19019E-01  1716   0.168E+00    0.926E-01
DAV:  13    -0.759972261233E+03    0.23616E-04   -0.72207E-02  1616   0.888E-01    0.482E-01
DAV:  14    -0.759971585138E+03    0.67609E-03   -0.20453E-02  1592   0.427E-01    0.329E-01
DAV:  15    -0.759971401851E+03    0.18329E-03   -0.23852E-03  1352   0.152E-01    0.214E-01
DAV:  16    -0.759971339650E+03    0.62201E-04   -0.12996E-03  1160   0.124E-01
   1 F= -.75997134E+03 E0= -.75997134E+03  d E =-.474203E-20  mag=     1.0000

  free  energy   TOTEN  =      -759.97133965 eV
  energy  without entropy=     -759.97133965  energy(sigma->0) =     -759.97133965

 spin component 1
 k-point     1 :       0.2300    0.3120    0.3330
  band No.  band energies     occupation
    265       0.3298      1.00000
    266       0.3733      1.00000
    267       0.9085      1.00000
    268       0.9795      1.00000
    269       1.1763      1.00000
    270       3.0903      1.00000
    271       3.4297      0.00000
    272       3.5261      0.00000
    273       3.5517      0.00000
    274       3.6803      0.00000
    275       3.8128      0.00000
    276       3.9254      0.00000
 spin component 2
 k-point     1 :       0.2300    0.3120    0.3330
  band No.  band energies     occupation
    264       0.3130      1.00000
    265       0.3457      1.00000
    266       0.3875      1.00000
    267       0.9118      1.00000
    268       0.9828      1.00000
    269       1.1815      1.00000
    270       3.4414      0.00000
    271       3.5375      0.00000
    272       3.5629      0.00000
    273       3.6859      0.00000
    274       3.8253      0.00000
    275       3.9286      0.00000
```

This single point took 11 min of wall time on 16 CPU cores. Its potentials at the atoms were these, and are compared with those of the old charge's relaxed cell. Its atoms are O 1 to 56, S 57 to 70, Ti 71 to 75 and Sn 76 to 80.

```
       1 -76.9395       2 -77.2504       3 -76.6336       4 -77.6580       5 -76.7871
       6 -77.1640       7 -77.2583       8 -76.7877       9 -76.9816      10 -76.8711
      11 -77.2484      12 -76.4184      13 -77.3048      14 -77.7964      15 -77.2583
      16 -77.1293      17 -77.5553      18 -77.6190      19 -77.5433      20 -76.8286
      21 -77.6030      22 -77.7598      23 -76.8785      24 -77.1887      25 -76.2373
      26 -76.9025      27 -77.1420      28 -77.5352      29 -76.8175      30 -77.0458
      31 -76.4677      32 -77.5195      33 -76.7650      34 -77.1799      35 -77.5957
      36 -77.4554      37 -77.1983      38 -77.0330      39 -77.7329      40 -76.6380
      41 -77.1995      42 -77.6937      43 -77.3400      44 -77.2740      45 -77.6117
      46 -77.5144      47 -77.8745      48 -76.8199      49 -77.4470      50 -77.7477
      51 -77.2517      52 -77.2538      53 -76.1804      54 -76.7530      55 -77.4367
      56 -77.3995      57 -97.0859      58 -97.0516      59 -96.9727      60 -96.7564
      61 -96.7516      62 -97.0586      63 -95.1984      64 -96.9691      65 -97.0499
      66 -96.8935      67 -96.8535      68 -97.0324      69 -97.4783      70 -94.9885
      71 -60.6611      72 -61.3479      73 -61.4287      74 -60.9956      75 -61.0626
      76-109.1974      77-109.5941      78-110.8800      79-109.3655      80-109.6559
```

Here p = −1.379, and C = −0.075 V with a scatter of 0.057 V, so the correction is −0.047 − 0.6292 × (0.621)² + 0.6292 × (−0.379)² − (−0.379)(−0.075) − (−1)(0.414) = +0.187 eV. Charge +1 then relaxes by (−759.9713 + (0.187)) − (−761.1714 + (−0.193)) = 1.58 eV.

The level is the difference of the two formation energies, −5.38 − (−5.52) = 0.14 eV above the valence band. At charge +2 a hole is on a host Sn 7.0 Å away. At charge +1 a hole is on a host Sn 6.9 Å away. A carrier spread out at the other charge's atoms, so the marked energies may be only bounds, with no band shape.

| The carrier comes from or goes to the | Zero-phonon line (eV) | Absorption (eV) | Emission (eV) | Width at 300 K (eV) |
|---|---|---|---|---|
| conduction band | 3.06 − 0.14 = 2.92 | 2.92 + 0.73 = 3.65 ± 0.33 or more | 2.92 − 1.58 = 1.34 ± 0.24 |  |
| valence band | 0.14 | 0.14 + 1.58 = 1.72 ± 0.24 | 0.14 − 0.73 = −0.59 ± 0.33 or less (so no light) |  |

## The Ti-on-Sn antisite (+1/0)

Among the native defects, the two relaxed states gave these values.

| State | E_defect − E_perfect (eV) | Far atoms' constant (V) | E_corr (eV) | E_f against the pure elements, at E_F = 0 (eV) |
|---|---|---|---|---|
| Ti-on-Sn antisite at +1 | 5.273 | 0.389 | −0.193 | −5.38 |
| Ti-on-Sn antisite at 0 | 7.002 | 0.000 | 0.000 | −4.64 |

At charge +1, with the atoms of charge 0, VASP ended with these iterations and levels, in eV.

```
       N       E                     dE             d eps       ncg     rms          rms(c)
...
DAV:  12    -0.760660215493E+03   -0.34940E-01   -0.32645E-01  1632   0.290E+00    0.146E+00
DAV:  13    -0.760669262732E+03   -0.90472E-02   -0.10858E-01  1552   0.120E+00    0.488E-01
DAV:  14    -0.760670747081E+03   -0.14843E-02   -0.39069E-02  1584   0.627E-01    0.373E-01
DAV:  15    -0.760669806950E+03    0.94013E-03   -0.12725E-02  1616   0.496E-01    0.170E-01
DAV:  16    -0.760670373165E+03   -0.56622E-03   -0.24323E-03  1296   0.134E-01    0.120E-01
DAV:  17    -0.760670284231E+03    0.88934E-04   -0.84904E-04   688   0.126E-01
   1 F= -.76067028E+03 E0= -.76067028E+03  d E =-.158227E-04  mag=     1.0000

  free  energy   TOTEN  =      -760.67028423 eV
  energy  without entropy=     -760.67026841  energy(sigma->0) =     -760.67027632

 spin component 1
 k-point     1 :       0.2300    0.3120    0.3330
  band No.  band energies     occupation
    265       0.4290      1.00000
    266       0.4517      1.00000
    267       0.6334      1.00000
    268       0.7533      1.00000
    269       0.9605      1.00000
    270       0.9858      1.00000
    271       3.5843      0.00000
    272       3.6305      0.00000
    273       3.6636      0.00000
    274       3.7719      0.00000
    275       3.9012      0.00000
    276       4.0731      0.00000
 spin component 2
 k-point     1 :       0.2300    0.3120    0.3330
  band No.  band energies     occupation
    264       0.3982      1.00000
    265       0.4539      1.00000
    266       0.4841      1.00000
    267       0.9639      1.00000
    268       1.0117      1.00000
    269       1.0436      0.99986
    270       1.1461      0.00014
    271       3.5842      0.00000
    272       3.6304      0.00000
    273       3.6634      0.00000
    274       3.7736      0.00000
    275       3.9015      0.00000
```

This single point took 4 min of wall time on 16 CPU cores. Its potentials at the atoms were these, and are compared with those of the old charge's relaxed cell. Its atoms are O 1 to 56, S 57 to 70, Ti 71 to 75 and Sn 76 to 80.

```
       1 -76.8039       2 -77.1495       3 -76.8557       4 -77.6113       5 -76.5098
       6 -77.1593       7 -77.0101       8 -77.2710       9 -77.3532      10 -77.2355
      11 -77.7080      12 -76.3429      13 -76.9931      14 -77.6539      15 -77.1289
      16 -77.0309      17 -77.3389      18 -77.4615      19 -77.5612      20 -77.3157
      21 -77.2698      22 -77.7831      23 -76.7705      24 -77.2978      25 -76.4636
      26 -76.7013      27 -77.2068      28 -77.2553      29 -76.8692      30 -76.9182
      31 -76.8914      32 -77.5863      33 -76.5028      34 -77.1585      35 -77.3275
      36 -77.2662      37 -77.3065      38 -77.2896      39 -77.7397      40 -76.3520
      41 -76.9813      42 -77.6870      43 -77.2107      44 -77.0882      45 -77.4480
      46 -77.5775      47 -77.7135      48 -77.3068      49 -77.2142      50 -77.7048
      51 -76.8538      52 -77.2757      53 -76.4438      54 -76.6219      55 -77.2033
      56 -77.2585      57 -97.0873      58 -96.9318      59 -96.7559      60 -97.0690
      61 -96.5902      62 -97.3120      63 -95.0055      64 -97.1480      65 -96.9881
      66 -96.6897      67 -97.0620      68 -96.6915      69 -97.3486      70 -94.9887
      71 -60.7242      72 -61.3302      73 -61.1276      74 -60.7087      75 -61.0921
      76-110.0310      77-109.6334      78-110.6038      79-110.0582      80-109.7551
```

Here p = 0.000, and C = 0.368 V with a scatter of 0.273 V, so the correction is 0.000 − 0.6292 × (0.000)² + 0.6292 × (1.000)² − (1.000)(0.368) − (+1)(0.000) = +0.262 eV. Charge +1 then relaxes by (−760.6703 + (0.262)) − (−761.1714 + (−0.193)) = 0.96 eV. At these atoms the hole is spread widely enough to count as a band's, so the defect's own relaxation energy may be larger than this.

At charge 0, with the atoms of charge +1, VASP ended with these iterations and levels, in eV.

```
       N       E                     dE             d eps       ncg     rms          rms(c)
...
DAV:   4    -0.758525939753E+03   -0.36004E-02   -0.40323E-01   832   0.179E+00    0.122E+00
DAV:   5    -0.758518645112E+03    0.72946E-02   -0.72273E-02   808   0.838E-01    0.810E-01
DAV:   6    -0.758518182985E+03    0.46213E-03   -0.13902E-02   792   0.339E-01    0.599E-01
DAV:   7    -0.758518403464E+03   -0.22048E-03   -0.31018E-03   792   0.216E-01    0.333E-01
DAV:   8    -0.758518051169E+03    0.35230E-03   -0.20281E-03   720   0.138E-01    0.138E-01
DAV:   9    -0.758517910125E+03    0.14104E-03   -0.13705E-03   536   0.983E-02
   1 F= -.75851791E+03 E0= -.75851791E+03  d E =-.918596E-41

  free  energy   TOTEN  =      -758.51791012 eV
  energy  without entropy=     -758.51791012  energy(sigma->0) =     -758.51791012

 k-point     1 :       0.2300    0.3120    0.3330
  band No.  band energies     occupation
    265       0.3280      2.00000
    266       0.4448      2.00000
    267       0.8588      2.00000
    268       0.8935      2.00000
    269       1.2421      2.00000
    270       3.0280      2.00000
    271       3.4095      0.00000
    272       3.5179      0.00000
    273       3.5540      0.00000
    274       3.6728      0.00000
    275       3.8032      0.00000
    276       3.9397      0.00000
```

This single point took 3 min of wall time on 16 CPU cores. Its potentials at the atoms were these, and are compared with those of the old charge's relaxed cell. Its atoms are O 1 to 56, S 57 to 70, Ti 71 to 75 and Sn 76 to 80.

```
       1 -77.0080       2 -77.2328       3 -76.6746       4 -77.6761       5 -76.6791
       6 -77.2216       7 -77.3906       8 -76.8634       9 -76.9126      10 -76.9001
      11 -77.3651      12 -76.5973      13 -77.2499      14 -77.7800      15 -77.3442
      16 -77.1566      17 -77.5212      18 -77.8245      19 -77.5469      20 -76.4147
      21 -77.6961      22 -77.7486      23 -77.0180      24 -77.1197      25 -76.2626
      26 -76.9365      27 -77.2529      28 -77.5405      29 -76.9352      30 -77.0536
      31 -76.4717      32 -77.5020      33 -76.7188      34 -77.2252      35 -77.6341
      36 -76.6925      37 -76.7615      38 -77.0123      39 -77.5560      40 -76.6342
      41 -77.1556      42 -77.7502      43 -77.2924      44 -77.1979      45 -77.6297
      46 -77.5879      47 -77.7020      48 -76.7192      49 -77.5347      50 -77.6053
      51 -77.1128      52 -77.1564      53 -75.9320      54 -76.7532      55 -77.4527
      56 -77.4328      57 -97.1643      58 -97.1136      59 -96.9378      60 -96.6506
      61 -96.9142      62 -97.1177      63 -95.2524      64 -97.0057      65 -97.1091
      66 -96.8661      67 -96.7154      68 -97.0325      69 -97.1339      70 -95.0860
      71 -60.6851      72 -61.3299      73 -61.4398      74 -60.6215      75 -61.0880
      76-109.1828      77-109.7008      78-110.8958      79-107.8993      80-109.7451
```

Here p = −0.690, and C = −0.070 V with a scatter of 0.055 V, so the correction is −0.193 − 0.6292 × (0.310)² + 0.6292 × (−0.690)² − (−0.690)(−0.070) − (−1)(0.389) = +0.386 eV. Charge 0 then relaxes by (−758.5179 + (0.386)) − (−759.4419 + (0.000)) = 1.31 eV.

The level is the difference of the two formation energies, −4.64 − (−5.38) = 0.74 eV above the valence band. At charge +1 a hole is on a host Sn 6.9 Å away. A carrier spread out at the other charge's atoms, so the marked energies may be only bounds, with no band shape.

| The carrier comes from or goes to the | Zero-phonon line (eV) | Absorption (eV) | Emission (eV) | Width at 300 K (eV) |
|---|---|---|---|---|
| conduction band | 3.06 − 0.74 = 2.32 | 2.32 + 0.96 = 3.28 ± 0.28 or more | 2.32 − 1.31 = 1.01 ± 0.30 |  |
| valence band | 0.74 | 0.74 + 1.31 = 2.05 ± 0.30 | 0.74 − 0.96 = −0.21 ± 0.28 or less (so no light) |  |

## The O vacancy (+2/+1)

Among the native defects, the two relaxed states gave these values.

| State | E_defect − E_perfect (eV) | Far atoms' constant (V) | E_corr (eV) | E_f against the pure elements, at E_F = 0 (eV) |
|---|---|---|---|---|
| O vacancy at +2 | 4.263 | 0.176 | 0.429 | 1.38 |
| O vacancy at +1 | 5.855 | 0.117 | 0.078 | 1.44 |

At charge +2, with the atoms of charge +1, VASP ended with these iterations and levels, in eV.

```
       N       E                     dE             d eps       ncg     rms          rms(c)
...
DAV:  13    -0.761633372514E+03    0.32370E-03   -0.15551E-02   696   0.247E-01    0.314E-01
DAV:  14    -0.761631919359E+03    0.14532E-02   -0.26229E-03   576   0.141E-01    0.225E-01
DAV:  15    -0.761632098210E+03   -0.17885E-03   -0.48094E-04   328   0.771E-02    0.239E-01
DAV:  16    -0.761631504190E+03    0.59402E-03   -0.60224E-04   304   0.809E-02    0.188E-01
DAV:  17    -0.761631239705E+03    0.26449E-03   -0.71977E-04   312   0.107E-01    0.139E-01
DAV:  18    -0.761631142489E+03    0.97215E-04   -0.55457E-04   312   0.855E-02
   1 F= -.76163114E+03 E0= -.76163105E+03  d E =-.183559E-03

  free  energy   TOTEN  =      -761.63114249 eV
  energy  without entropy=     -761.63095893  energy(sigma->0) =     -761.63105071

 k-point     1 :       0.2300    0.3120    0.3330
  band No.  band energies     occupation
    263       0.5109      2.00000
    264       0.5335      2.00000
    265       0.5976      2.00000
    266       0.9612      2.00000
    267       1.0546      2.00000
    268       1.1076      1.99808
    269       1.1953      0.00192
    270       3.9748      0.00000
    271       3.9889      0.00000
    272       4.0530      0.00000
    273       4.1418      0.00000
    274       4.2102      0.00000
```

This single point took 2 min of wall time on 16 CPU cores. Its potentials at the atoms were these, and are compared with those of the old charge's relaxed cell. Its atoms are O 1 to 55, S 56 to 69, Ti 70 to 73 and Sn 74 to 79.

```
       1 -76.6582       2 -76.7255       3 -77.1738       4 -76.4292       5 -76.9497
       6 -77.1845       7 -77.0443       8 -77.3155       9 -77.2804      10 -77.4356
      11 -76.2951      12 -76.8610      13 -77.3623      14 -76.9993      15 -76.8528
      16 -77.2237      17 -77.2374      18 -77.4043      19 -78.0095      20 -77.1778
      21 -77.4262      22 -76.6450      23 -77.2805      24 -76.2016      25 -76.4072
      26 -77.2306      27 -77.2282      28 -76.6777      29 -76.7448      30 -76.9580
      31 -77.4222      32 -76.4483      33 -77.0178      34 -77.2542      35 -78.0132
      36 -77.8578      37 -77.1430      38 -77.6394      39 -76.3458      40 -76.9928
      41 -77.4675      42 -77.1346      43 -77.0075      44 -77.3158      45 -77.4940
      46 -77.7374      47 -77.1788      48 -77.1169      49 -77.6148      50 -76.8585
      51 -77.2541      52 -76.7750      53 -76.4602      54 -77.1535      55 -77.3148
      56 -95.4750      57 -96.7669      58 -96.5585      59 -97.1820      60 -96.5480
      61 -97.0696      62 -94.9151      63 -97.0648      64 -96.8351      65 -96.5704
      66 -97.0860      67 -96.6594      68 -97.5128      69 -95.0098      70 -60.5589
      71 -60.7738      72 -61.0528      73 -60.8334      74-110.4321      75-109.5415
      76-109.6077      77-110.5732      78-111.3403      79-109.6349
```

Here p = −0.690, and C = 0.250 V with a scatter of 0.149 V, so the correction is 0.078 − 0.6292 × (0.310)² + 0.6292 × (1.310)² − (1.310)(0.250) − (+1)(0.117) = +0.653 eV. Charge +2 then relaxes by (−761.6310 + (0.653)) − (−762.1813 + (0.429)) = 0.77 eV. At these atoms the hole is spread widely enough to count as a band's, so the defect's own relaxation energy may be larger than this.

At charge +1, with the atoms of charge +2, VASP ended with these iterations and levels, in eV.

```
       N       E                     dE             d eps       ncg     rms          rms(c)
...
DAV:  11    -0.759334135558E+03    0.38554E-02   -0.65726E-01  1632   0.305E+00    0.269E+00
DAV:  12    -0.759358704570E+03   -0.24569E-01   -0.20456E-01  1616   0.140E+00    0.889E-01
DAV:  13    -0.759355837891E+03    0.28667E-02   -0.47271E-02  1632   0.793E-01    0.451E-01
DAV:  14    -0.759355719155E+03    0.11874E-03   -0.20576E-02  1512   0.402E-01    0.256E-01
DAV:  15    -0.759355537999E+03    0.18116E-03   -0.32000E-03  1488   0.194E-01    0.154E-01
DAV:  16    -0.759355512278E+03    0.25720E-04   -0.11397E-03  1072   0.124E-01
   1 F= -.75935551E+03 E0= -.75935551E+03  d E =-.816037E-14  mag=     1.0000

  free  energy   TOTEN  =      -759.35551228 eV
  energy  without entropy=     -759.35551228  energy(sigma->0) =     -759.35551228

 spin component 1
 k-point     1 :       0.2300    0.3120    0.3330
  band No.  band energies     occupation
    264       0.4576      1.00000
    265       0.4819      1.00000
    266       0.9790      1.00000
    267       1.0593      1.00000
    268       1.1808      1.00000
    269       3.2566      1.00000
    270       3.9008      0.00000
    271       3.9521      0.00000
    272       4.0552      0.00000
    273       4.0728      0.00000
    274       4.1255      0.00000
    275       4.1636      0.00000
 spin component 2
 k-point     1 :       0.2300    0.3120    0.3330
  band No.  band energies     occupation
    263       0.4055      1.00000
    264       0.4707      1.00000
    265       0.4964      1.00000
    266       0.9821      1.00000
    267       1.0632      1.00000
    268       1.1865      1.00000
    269       3.8997      0.00000
    270       3.9554      0.00000
    271       4.0501      0.00000
    272       4.1116      0.00000
    273       4.1285      0.00000
    274       4.1679      0.00000
```

This single point took 3 min of wall time on 16 CPU cores. Its potentials at the atoms were these, and are compared with those of the old charge's relaxed cell. Its atoms are O 1 to 55, S 56 to 69, Ti 70 to 73 and Sn 74 to 79.

```
       1 -76.7910       2 -76.9265       3 -77.3156       4 -76.6886       5 -77.0406
       6 -77.4864       7 -76.6970       8 -76.9371       9 -76.8398      10 -77.1515
      11 -76.4404      12 -77.1591      13 -77.4831      14 -77.1909      15 -77.0299
      16 -77.5081      17 -77.4130      18 -77.5944      19 -76.7336      20 -77.4985
      21 -77.5659      22 -76.8925      23 -77.0967      24 -76.2103      25 -76.6111
      26 -77.1764      27 -77.5324      28 -76.7274      29 -76.8724      30 -76.2947
      31 -77.2428      32 -76.5683      33 -77.0088      34 -77.5414      35 -77.2387
      36 -77.1910      37 -76.9759      38 -77.3983      39 -76.5593      40 -77.1114
      41 -77.3740      42 -77.2368      43 -77.1149      44 -77.5296      45 -77.3349
      46 -77.6728      47 -76.7482      48 -77.4567      49 -77.4708      50 -77.1417
      51 -77.1529      52 -76.0404      53 -76.5048      54 -77.4523      55 -77.4087
      56 -95.5803      57 -96.9599      58 -96.7606      59 -96.6870      60 -96.8189
      61 -96.9934      62 -95.2001      63 -96.7506      64 -96.9350      65 -96.7779
      66 -96.7849      67 -96.9505      68 -97.2195      69 -95.0198      70 -60.6046
      71 -60.8529      72 -60.8506      73 -60.8027      74-110.7124      75-109.1643
      76-109.5106      77-110.7562      78-109.2572      79-109.5756
```

Here p = −1.379, and C = −0.066 V with a scatter of 0.056 V, so the correction is 0.429 − 0.6292 × (0.621)² + 0.6292 × (−0.379)² − (−0.379)(−0.066) − (−1)(0.176) = +0.428 eV. Charge +1 then relaxes by (−759.3555 + (0.428)) − (−760.5892 + (0.078)) = 1.58 eV.

The level is the difference of the two formation energies, 1.44 − (1.38) = 0.06 eV above the valence band. At charge +2 a hole is on a host Sn 3.9 Å away. At charge +1 a hole is on a host Sn 3.9 Å away. A carrier spread out at the other charge's atoms, so the marked energies may be only bounds, with no band shape.

| The carrier comes from or goes to the | Zero-phonon line (eV) | Absorption (eV) | Emission (eV) | Width at 300 K (eV) |
|---|---|---|---|---|
| conduction band | 3.06 − 0.06 = 3.00 | 3.00 + 0.77 = 3.78 ± 0.27 or more | 3.00 − 1.58 = 1.42 ± 0.23 |  |
| valence band | 0.06 | 0.06 + 1.58 = 1.65 ± 0.23 | 0.06 − 0.77 = −0.71 ± 0.27 or less (so no light) |  |

## The O vacancy (+1/0)

Among the native defects, the two relaxed states gave these values.

| State | E_defect − E_perfect (eV) | Far atoms' constant (V) | E_corr (eV) | E_f against the pure elements, at E_F = 0 (eV) |
|---|---|---|---|---|
| O vacancy at +1 | 5.855 | 0.117 | 0.078 | 1.44 |
| O vacancy at 0 | 7.714 | 0.000 | 0.000 | 2.04 |

At charge +1, with the atoms of charge 0, VASP ended with these iterations and levels, in eV.

```
       N       E                     dE             d eps       ncg     rms          rms(c)
...
DAV:  13    -0.760005710529E+03   -0.30726E-02   -0.23599E-01  1624   0.193E+00    0.810E-01
DAV:  14    -0.760003657000E+03    0.20535E-02   -0.55202E-02  1624   0.996E-01    0.420E-01
DAV:  15    -0.760004426297E+03   -0.76930E-03   -0.31905E-02  1632   0.802E-01    0.306E-01
DAV:  16    -0.760004251481E+03    0.17482E-03   -0.12145E-02  1592   0.390E-01    0.145E-01
DAV:  17    -0.760004394224E+03   -0.14274E-03   -0.27691E-03  1240   0.222E-01    0.963E-02
DAV:  18    -0.760004319290E+03    0.74934E-04   -0.68840E-04   768   0.127E-01
   1 F= -.76000432E+03 E0= -.76000358E+03  d E =-.148200E-02  mag=     1.0000

  free  energy   TOTEN  =      -760.00431929 eV
  energy  without entropy=     -760.00283729  energy(sigma->0) =     -760.00357829

 spin component 1
 k-point     1 :       0.2300    0.3120    0.3330
  band No.  band energies     occupation
    264       0.5054      1.00000
    265       0.5267      1.00000
    266       0.7090      1.00000
    267       0.8807      1.00000
    268       1.0413      1.00000
    269       1.0629      1.00000
    270       3.9631      0.00000
    271       4.0376      0.00000
    272       4.1772      0.00000
    273       4.1879      0.00000
    274       4.2117      0.00000
    275       4.2522      0.00000
 spin component 2
 k-point     1 :       0.2300    0.3120    0.3330
  band No.  band energies     occupation
    263       0.5118      1.00000
    264       0.5299      1.00000
    265       0.5958      1.00000
    266       1.0208      1.00000
    267       1.0876      1.00000
    268       1.1378      0.97804
    269       1.1948      0.02196
    270       3.9644      0.00000
    271       4.0405      0.00000
    272       4.1812      0.00000
    273       4.1984      0.00000
    274       4.2146      0.00000
```

This single point took 3 min of wall time on 16 CPU cores. Its potentials at the atoms were these, and are compared with those of the old charge's relaxed cell. Its atoms are O 1 to 55, S 56 to 69, Ti 70 to 73 and Sn 74 to 79.

```
       1 -76.7207       2 -76.7296       3 -77.1299       4 -76.3880       5 -76.9922
       6 -77.2931       7 -77.1801       8 -77.2504       9 -77.1595      10 -77.6323
      11 -76.3375      12 -76.8963      13 -77.3019      14 -77.0437      15 -76.9197
      16 -77.2901      17 -77.2344      18 -77.6033      19 -77.2159      20 -77.1621
      21 -77.5557      22 -76.7200      23 -77.1652      24 -76.3691      25 -76.4458
      26 -77.2292      27 -77.2397      28 -76.7534      29 -76.7684      30 -76.7833
      31 -77.3131      32 -76.4169      33 -77.0876      34 -77.2158      35 -77.2149
      36 -77.2862      37 -77.1440      38 -77.4932      39 -76.3364      40 -76.8770
      41 -77.4445      42 -77.0850      43 -76.9658      44 -77.4106      45 -77.4146
      46 -77.6164      47 -77.1209      48 -77.1819      49 -77.5204      50 -76.7449
      51 -77.1445      52 -76.4262      53 -76.4501      54 -77.1814      55 -77.2692
      56 -95.4840      57 -96.8371      58 -96.5754      59 -96.9697      60 -96.6347
      61 -97.2488      62 -94.9658      63 -96.9588      64 -96.8970      65 -96.5691
      66 -96.9379      67 -96.6247      68 -97.2271      69 -95.0138      70 -60.6213
      71 -60.7923      72 -60.6414      73 -60.8273      74-110.5309      75-109.7500
      76-109.6386      77-110.5271      78-110.1423      79-109.6104
```

Here p = 0.000, and C = 0.175 V with a scatter of 0.087 V, so the correction is 0.000 − 0.6292 × (0.000)² + 0.6292 × (1.000)² − (1.000)(0.175) − (+1)(0.000) = +0.454 eV. Charge +1 then relaxes by (−760.0036 + (0.454)) − (−760.5892 + (0.078)) = 0.96 eV. At these atoms the hole is spread widely enough to count as a band's, so the defect's own relaxation energy may be larger than this.

At charge 0, with the atoms of charge +1, VASP ended with these iterations and levels, in eV.

```
       N       E                     dE             d eps       ncg     rms          rms(c)
...
DAV:   4    -0.757813486471E+03    0.93715E-03   -0.30861E-01   824   0.160E+00    0.112E+00
DAV:   5    -0.757810650310E+03    0.28362E-02   -0.56694E-02   752   0.724E-01    0.811E-01
DAV:   6    -0.757809703495E+03    0.94682E-03   -0.12097E-02   816   0.333E-01    0.625E-01
DAV:   7    -0.757809642528E+03    0.60967E-04   -0.43973E-03   808   0.238E-01    0.368E-01
DAV:   8    -0.757809149642E+03    0.49289E-03   -0.16836E-03   664   0.128E-01    0.140E-01
DAV:   9    -0.757809051837E+03    0.97805E-04   -0.15455E-03   608   0.103E-01
   1 F= -.75780905E+03 E0= -.75780905E+03  d E =-.278897E-13

  free  energy   TOTEN  =      -757.80905184 eV
  energy  without entropy=     -757.80905184  energy(sigma->0) =     -757.80905184

 k-point     1 :       0.2300    0.3120    0.3330
  band No.  band energies     occupation
    264       0.5122      2.00000
    265       0.5778      2.00000
    266       0.9294      2.00000
    267       0.9821      2.00000
    268       1.2190      2.00000
    269       3.1702      2.00000
    270       3.8873      0.00000
    271       3.9731      0.00000
    272       4.0293      0.00000
    273       4.0871      0.00000
    274       4.1551      0.00000
    275       4.2069      0.00000
```

This single point took 1 min of wall time on 16 CPU cores. Its potentials at the atoms were these, and are compared with those of the old charge's relaxed cell. Its atoms are O 1 to 55, S 56 to 69, Ti 70 to 73 and Sn 74 to 79.

```
       1 -76.9157       2 -76.8610       3 -77.2265       4 -76.5866       5 -77.1636
       6 -77.5860       7 -76.8265       8 -76.8345       9 -76.8151      10 -77.1141
      11 -76.6320      12 -77.0752      13 -77.4566      14 -77.2725      15 -77.0080
      16 -77.6153      17 -77.4530      18 -77.5739      19 -76.2404      20 -77.5455
      21 -77.4990      22 -76.9995      23 -77.0458      24 -76.2401      25 -76.5725
      26 -77.2450      27 -77.5874      28 -76.8504      29 -76.8606      30 -76.2850
      31 -77.3917      32 -76.5583      33 -77.0739      34 -77.5508      35 -76.6410
      36 -76.7746      37 -76.9388      38 -77.2866      39 -76.5807      40 -77.0012
      41 -77.4664      42 -77.1642      43 -77.0072      44 -77.5591      45 -77.5113
      46 -77.5774      47 -76.6461      48 -77.5223      49 -77.3934      50 -76.9968
      51 -76.9825      52 -75.7814      53 -76.5649      54 -77.4955      55 -77.4101
      56 -95.5591      57 -97.0828      58 -96.7113      59 -96.5455      60 -96.9592
      61 -97.0127      62 -95.2872      63 -96.8474      64 -96.9983      65 -96.7221
      66 -96.6302      67 -96.9449      68 -96.9845      69 -95.0767      70 -60.6168
      71 -60.8271      72 -60.4591      73 -60.8519      74-110.7892      75-109.1938
      76-109.6124      77-110.7896      78-107.7772      79-109.6874
```

Here p = −0.690, and C = −0.065 V with a scatter of 0.052 V, so the correction is 0.078 − 0.6292 × (0.310)² + 0.6292 × (−0.690)² − (−0.690)(−0.065) − (−1)(0.117) = +0.389 eV. Charge 0 then relaxes by (−757.8090 + (0.389)) − (−758.7307 + (0.000)) = 1.31 eV.

The level is the difference of the two formation energies, 2.04 − (1.44) = 0.60 eV above the valence band. At charge +1 a hole is on a host Sn 3.9 Å away. A carrier spread out at the other charge's atoms, so the marked energies may be only bounds, with no band shape.

| The carrier comes from or goes to the | Zero-phonon line (eV) | Absorption (eV) | Emission (eV) | Width at 300 K (eV) |
|---|---|---|---|---|
| conduction band | 3.06 − 0.60 = 2.46 | 2.46 + 0.96 = 3.43 ± 0.09 or more | 2.46 − 1.31 = 1.15 ± 0.18 |  |
| valence band | 0.60 | 0.60 + 1.31 = 1.91 ± 0.18 | 0.60 − 0.96 = −0.36 ± 0.09 or less (so no light) |  |

## Limits

Only two points fix each parabola, so a large change of structure is described roughly. No transition's strength was calculated, nor the rate at which it would pass without light, so these are where bands would lie and not how bright they would be. An absorption above the gap would be hidden by the crystal's own. The error bars leave out the cell's size and the functional.
